# A search for the whole electrode reaction for S2: ErAs3O9

Its self-consistent runs, the preliminary ones and those for corrections included. Energies and band edges depend on the cutoff and k-points, and different programs and functionals share no zero
| Program | Functional | Cutoff (eV) | Cell | Å³/atom | k-points | Energy (eV) | Pressure (GPa) | Largest force (eV/Å) |
| --- | --- | --- | --- | --- | --- | --- | --- | --- |
| VASP | r2scan+rvv10 (spin) | 500 | As8O20 | 12.287 | 9 | −264.60249 |  | 0.0824 |
| VASP | r2scan+rvv10 | 600 | As8O20 | 12.138 | 6 | −264.63258 | −0.054 | 0.0322 |
| VASP | r2scan+rvv10 | 600 | As8O20 | 12.138 | 18 | −264.64078 | −0.045 | 0.0331 |
| VASP | r2scan+rvv10 (spin, 4f in the core) | 500 | Er2As2O8 | 12.832 | 9 | −174.24599 |  | 0.4614 |
| VASP | r2scan+rvv10 (4f in the core) | 600 | Er2As2O8 | 12.645 | 6 | −174.27103 | 0.006 | 0.0028 |
| VASP | r2scan+rvv10 (4f in the core) | 600 | Er2As2O8 | 12.645 | 18 | −174.27216 | 0.001 | 0.0043 |
| VASP | r2scan+rvv10 (spin) | 500 | Li6As2 | 15.905 | 10 | −59.47556 |  | 0.0270 |
| VASP | r2scan+rvv10 | 600 | Li6As2 | 15.836 | 8 | −59.46528 | −0.003 | 0.0033 |
| VASP | r2scan+rvv10 | 600 | Li6As2 | 15.836 | 24 | −59.50529 | −0.176 | 0.0012 |
| VASP | r2scan+rvv10 (spin) | 500 | Li2O1 | 7.961 | 16 | −19.90133 |  | 0.0000 |
| VASP | r2scan+rvv10 | 600 | Li2O1 | 7.968 | 10 | −19.90801 | 0.002 | 0.0000 |
| VASP | r2scan+rvv10 | 600 | Li2O1 | 7.968 | 35 | −19.90823 | 0.003 | 0.0000 |
| VASP | r2scan+rvv10 (spin, 4f in the core) | 500 | Li4Er4O8 | 12.066 | 12 | −249.40823 |  | 0.0927 |
| VASP | r2scan+rvv10 (4f in the core) | 600 | Li4Er4O8 | 11.869 | 8 | −249.43094 | 0.142 | 0.0050 |
| VASP | r2scan+rvv10 (4f in the core) | 600 | Li4Er4O8 | 11.869 | 30 | −249.43210 | 0.121 | 0.0048 |
